# The study of a defect in HSE06 for S227: MoXeO3

Its self-consistent runs, the preliminary ones and those for corrections included. Energies and band edges depend on the cutoff and k-points, and different programs and functionals share no zero. A gap that is reported also takes in k-points off these meshes
| Program | Functional | Cutoff (eV) | Cell | Å³/atom | k-points | Energy (eV) | Band edges on its mesh (eV) | Pressure (GPa) | Largest force (eV/Å) |
| --- | --- | --- | --- | --- | --- | --- | --- | --- | --- |
| Our DFT code | r2scan+rvv10 | 500 | Mo8Xe8O24 | 22.047 | 6 | −96662.51123 | 2.5621 4.0671 | −0.176 | 0.0775 |
| Our DFT code | r2scan+rvv10 | 500 | Mo8Xe8O24 | 21.981 | 6 | −96662.51372 | 2.5968 4.1036 | 0.001 | 0.0025 |
| Our DFT code | r2scan+rvv10 | 500 | Mo8Xe8O24 | 21.981 | 18 | −96662.51447 | 2.5967 4.1037 | 0.000 | 0.0038 |
| Our DFT code | r2scan (the frozen core as stored) | 500 | Mo8Xe8O24 | 21.981 | 6 | −96699.59219 | 2.6104 4.1090 | 0.738 | 0.0615 |
| Our DFT code | r2scan (the frozen core as stored) | 500 | Mo8Xe8O24 | 21.981 | 18 | −96699.59293 | 2.6104 4.1090 | 0.737 | 0.0614 |
| Our DFT code | r2scan (the frozen core as stored) | 500 | Mo8Xe8O24 | 21.981 | 18 | −96699.59293 | 2.6104 4.1090 |  |  |
| Our DFT code | hse06 (the frozen core as stored) | 500 | Mo8Xe8O24 | 21.981 | 4 | −96500.87717 | 2.1689 4.3531 |  |  |
| Our DFT code | r2scan (the frozen core as stored) | 500 | Mo8Xe8O24 | 21.981 | 12 | −96699.59298 | 2.6104 4.1090 | 0.737 | 0.0614 |
| VASP | r2scan | 420 | Mo8Xe8O24 | 21.981 | 12 | −608.85949 |  | −0.953 | 0.2743 |
| VASP | r2scan+rvv10 | 420 | Mo8Xe8O24 | 21.981 | 12 | −599.07244 |  | −1.666 | 0.2246 |
| Our DFT code | r2scan | 500 | Mo8Xe8O24 | 21.981 | 6 | −96699.57276 | 2.6077 4.1106 | 0.767 | 0.0552 |
| Our DFT code | r2scan | 500 | Mo8Xe8O24 | 21.981 | 18 | −96699.57350 | 2.6076 4.1107 | 0.766 | 0.0545 |
| Our DFT code | r2scan | 500 | Mo8Xe8O24 | 21.981 | 6 | −96699.57276 | 2.6077 4.1106 |  |  |
| Our DFT code | r2scan | 500 | Mo8Xe8O24 | 21.981 | 10 | −96699.57345 | 2.6077 4.1106 |  |  |

Its other runs
| Program | Run | Functional | Cutoff or basis | Atoms | k-mesh | Charge | Energy (eV) | Levels round the gap (eV) |
| --- | --- | --- | --- | --- | --- | --- | --- | --- |
| VASP | supercell | pbesol | 300 eV | 80 | one point |  | −561.46412 | −1.826 −1.763 −0.222 −0.207 |
| VASP | supercell | pbesol | 300 eV | 80 | one point | +1 | −557.84570 | −2.292 −2.285 −2.269 −0.102 |
| VASP | supercell | pbesol | 300 eV | 80 | one point | +1 | −557.81804 | −2.271 −2.235 −2.212 −0.069 |
| VASP | supercell | pbesol | 300 eV | 80 | one point | -1 | −562.22739 | −2.133 −2.046 −0.089 0.119 |
| VASP | supercell | pbesol | 300 eV | 80 | one point | -1 | −562.22294 | −2.123 −2.067 −0.093 0.115 |
| VASP | supercell | pbesol | 300 eV | 80 | one point | -1 | −562.24047 | −2.129 −2.066 −0.090 0.108 |
| VASP | supercell | pbesol | 300 eV | 80 | one point | -1 | −562.23051 | −2.139 −2.051 −0.086 0.110 |
| VASP | supercell | pbesol | 300 eV | 80 | one point | -1 | −562.23578 | −2.123 −2.067 −0.093 0.105 |
| VASP | supercell | pbesol | 300 eV | 80 | one point |  | −560.11101 | −2.168 −2.163 −0.146 −0.019; −2.149 −2.128 −2.114 −0.144 |
| VASP | supercell | pbesol | 300 eV | 80 | one point |  | −560.13656 | −2.167 −2.160 −0.148 −0.030; −2.148 −2.126 −2.107 −0.146 |
| VASP | supercell | r2scan+rvv10 | 420 eV | 80 | one point |  | −1198.23540 | −2.373 −2.287 −0.215 −0.207 |
| VASP | supercell | r2scan+rvv10 | 420 eV | 80 | one point | +1 | −1193.53909 | −2.803 −2.792 −2.777 −0.123 |
| VASP | supercell | r2scan+rvv10 | 420 eV | 80 | one point | -1 | −1198.94384 | −2.640 −2.553 −0.095 0.116 |
| VASP | supercell | r2scan+rvv10 | 420 eV | 80 | one point |  | −1196.48742 | −2.428 −2.336 −0.259 −0.238; −2.428 −2.336 −2.061 −0.260 |
| VASP | supercell distorted for a carrier | pbesol | 300 eV | 80 | one point | -1 | −561.62124 | −1.731 −0.984 −0.156 0.174 |
| VASP | supercell distorted for a carrier | pbesol | 300 eV | 80 | one point | -1 | −561.62373 | −1.727 −0.997 −0.156 0.176 |
| VASP | supercell distorted for a carrier | pbesol | 300 eV | 80 | one point | -1 | −561.56911 | −1.673 −0.941 −0.164 0.184 |
| VASP | supercell distorted for a carrier | pbesol | 300 eV | 80 | one point | -1 | −561.64579 | −1.768 −1.017 −0.147 0.167 |
| VASP | supercell distorted for a carrier | pbesol | 300 eV | 80 | one point | -1 | −561.59170 | −1.696 −0.968 −0.160 0.173 |
| VASP | supercell distorted for a carrier | r2scan+rvv10 | 420 eV | 80 | one point | -1 | −1198.18937 | −2.023 −1.243 −0.171 0.177 |
| VASP | supercell | pbesol | 300 eV | 80 | one point | -1 | −562.22814 | −2.114 −2.079 −0.103 0.108 |
| VASP | supercell | pbesol | 300 eV | 80 | one point |  | −561.47372 | −1.832 −1.770 −0.221 −0.206 |
| VASP | supercell | hse06 | 420 eV | 80 | one point |  | −662.35925 | −2.831 −2.738 −0.015 0.039; −2.831 −2.737 −1.603 −0.020 |
| VASP | supercell | hse06 | 420 eV | 80 | one point | -1 | −664.89074 | −3.131 −3.068 0.183 0.389 |
| VASP | supercell | hse06 | 420 eV | 80 | one point |  | −663.92907 | −2.780 −2.701 0.054 0.063 |
| VASP | supercell | hse06 | 420 eV | 80 | one point |  | −662.36781 | −2.825 −2.744 0.013 0.060; −2.825 −2.744 −1.689 0.013 |
